# Thermal expansion and heat capacity: SrEuCdSe3O9, polymorph S803

The nominal charges in SrEuCdSe3O9 are Sr +2, Eu +2, Cd +2, Se +4 and O -2.

Thermal expansion and heat capacity of polymorph S803, from harmonic phonons in the learned potential
| At 300 K | Value | Error bar | The bar covers |
| --- | --- | --- | --- |
| Volume expansion, first order (10⁻⁶/K) | 60.4 | not calculated | nothing |
| Grüneisen parameter, αBV/Cv | 1.28 | not calculated | nothing |
| Cp (J/(K mol of atoms)) | 20.08 | not calculated | nothing |
| Vibrational entropy (J/(K mol of atoms)) | 25.33 | not calculated | nothing |
| Static bulk modulus (GPa) | 47.2 | not calculated | nothing |
| Cp (J/(g K)) | 0.411 | not calculated | nothing |
| Debye temperature of the hot limit, from the mean square frequency (K) | 772 | not calculated | nothing |

Linear expansion of S803 at 300 K, to first order (10⁻⁶/K)
| Run | Along a | Along b | Along c | Least principal value | Middle | Greatest |
| --- | --- | --- | --- | --- | --- | --- |
| Main | 36.7 | 22.3 | 6.2 | 0.9 | 17.1 | 42.5 |

Against temperature
| T (K) | Volume expansion, first order (10⁻⁶/K) | Volume expansion, quasi-harmonic over volume (10⁻⁶/K) | Cp, first order (J/(g K)) | Bulk modulus, quasi-harmonic over volume (GPa) |
| --- | --- | --- | --- | --- |
| 100 | 45.8 | none | 0.224 | none |
| 200 | 56.9 | none | 0.344 | none |
| 300 | 60.4 | none | 0.411 | none |
| 400 | 62.1 | none | 0.452 | none |
| 600 | 63.5 | none | 0.496 | none |

Limits and warnings
No bar covers anharmonicity beyond the quasi-harmonic level or the functional's error.
A repeat of S803 in a supercell of 240 atoms had atoms that moved by 0.59 Å under one sign of the yy strain and 0.09 Å under the other, and so fell into another minimum, so it gives no value, and the results are sensitive to those settings.
For S803 the route over volume gave too little to compare with, so the expansion's bar lacks the two theories' difference, which may be its largest part.
With the force constants interpolated between the supercell's own wave vectors, S803 has imaginary modes down to 0.24i THz, which are left out of any sum that meets them. At q = (−1/16, −1/4, 1/8) in the conventional cell's reciprocal axes, interpolation gives 0.24i THz, and a supercell that holds that wave vector gives 0.57 THz. So that mode is an artefact of the interpolation.
The potential has no spins, so magnetic order, its heat capacity and its coupling to the lattice are left out.
In S803 41% of the rms force at 600 K isn't harmonic, so its values at that temperature and above are rough.
For Cd in S803 43% of the rms force isn't harmonic at 300 K, so that element's motion is rough from there.
No separate long-range electric term is added to the phonons, so the splitting of longitudinal from transverse optical modes is missing at Γ and rough near it.
Values above room temperature assume that the phase survives.

Wall time and hardware
The relaxation and the phonons at rest, under strain and at each volume, with their tests, in the learned potential, for S803 (60 atoms in the cell): 89 s on one H100 and 20 CPU cores, both shared with up to five other calculations.
